# Local structure and the atoms' vibrations: Fr3Pd5, polymorph S116

Fr3Pd5 is treated as an alloy, with no charges.

Local structure and the atoms' vibrations of polymorph S116: near contacts, from PET-MAD's harmonic phonons
| Pair | Contacts in the primitive cell | Mean length (Å) | Static variance (Å²) | Thermal σ² at 20 K (Å²) | At 300 K | Range of lengths (Å) | Range of σ² at 300 K |
| --- | --- | --- | --- | --- | --- | --- | --- |
| Pd–Pd | 30 | 2.678 | 0.0015 | 0.0019 | 0.0057 | 2.629 to 2.746 | 0.0046 to 0.0075 |
| Fr–Pd from 3.25 Å | 6 | 3.271 | 0.0001 | 0.0025 | 0.0122 | 3.252 to 3.285 | 0.0117 to 0.0127 |
| Fr–Pd from 3.50 Å | 36 | 3.767 | 0.0346 | 0.0035 | 0.0256 | 3.500 to 4.173 | 0.0195 to 0.0379 |

The atoms' vibrations in S116, where β is the reduced partition function ratio for a nominal isotope one unit heavier than the element's mean mass
| Element | Kinetic energy at 300 K (meV) | Mean force constant (N/m) | 1000 ln β per mass unit at 300 K | At 600 K |
| --- | --- | --- | --- | --- |
| Pd | 40.20 | 122 | 0.51 | 0.13 |
| Fr | 39.00 | 39 | 0.04 | 0.01 |

Limits and warnings
The motion is harmonic, so the peaks are symmetric. These values have no error bar of their own. In a shaken cell the potential's harmonic forces are 1.11 times r²SCAN+rVV10's, and σ² goes as the inverse square root of that ratio when cold and as its inverse when hot.
For these phonons DFT's structure of S116 was relaxed afresh in PET-MAD, which changed it by 6.7% in volume and up to 0.97 Å in an atom's place. The phonons are those of the result, which can differ from the search's structure too.
For Fr in S116 49% of the rms force isn't harmonic at 300 K, so that element's motion is rough from there.
No neutron scattering length is tabulated for Fr in pymatgen, so no G(r) is given for neutrons.

Potential
The potential here is PET-MAD (pet-mad-s v1.6.0), an open one that learned r²SCAN and covers these elements. It has no spin–orbit coupling, and no bar covers that. Fr is given a mass of 223.02, and the heat and damage of radioactive decay are left out.

Wall time and hardware
The phonons and the pair distributions, in PET-MAD, for S116 (16 atoms in the cell): 163 s on 60 CPU cores, of which the potential used 32.


Relaxed in PET-MAD, S116 has the same structure as S13, with no atom over 0.03 Å from its counterpart. So these values are that
  one structure's, and can't tell those polymorphs apart.